# Searches of neighbouring compositions: Sn4B6Pb5O18

DFT here is VASP in r²SCAN+rVV10. “The potential” is a learned interatomic potential.

B2Pb3O6, as DFT relaxed it:
P-3c1; a 8.749, b 8.749, c 5.844, α 90.0, β 90.0, γ 120.0
B 4d 0.667 0.333 0.411
Pb 6f 0.361 0.361 0.750
O 12g 0.637 0.163 0.404
B has 3 O at 1.38 Å; Pb has 4 O at 2.29–2.48 Å.

The relaxation of B2Pb3O6 on the coarser k-mesh, printed by the script:
step   energy/eV  volume/Å³  force/(eV/Å)  pressure/GPa  cycles
   1  -474.22665    389.863        0.4693         1.043       9
   2  -474.22351    382.117        0.4764         1.532      10
   3  -474.28227    387.388        0.0346        -0.075      11

VASP's OSZICAR for B2Pb3O6, on the final 4×3×3 k-mesh:
       N       E                     dE             d eps       ncg     rms          rms(c)
DAV:   1    -0.474322494026E+03   -0.47432E+03   -0.37605E+00  2976   0.180E+01    0.169E+00
DAV:   2    -0.474286984216E+03    0.35510E-01   -0.34312E-01  3888   0.484E+00    0.853E-01
DAV:   3    -0.474286057172E+03    0.92704E-03   -0.77483E-02  3864   0.164E+00    0.473E-01
DAV:   4    -0.474285840552E+03    0.21662E-03   -0.12656E-02  4344   0.868E-01    0.211E-01
DAV:   5    -0.474285697925E+03    0.14263E-03   -0.23592E-03  3496   0.295E-01    0.391E-02
DAV:   6    -0.474285723285E+03   -0.25360E-04   -0.39567E-04  4352   0.153E-01    0.198E-02
DAV:   7    -0.474285723818E+03   -0.53310E-06   -0.29335E-05  2544   0.648E-02
   1 F= -.47428572E+03 E0= -.47428572E+03  d E =-.162317-101

Sn4B2O7, as DFT relaxed it:
C2; a 12.555, b 4.625, c 7.823, α 90.0, β 128.3, γ 90.0
Sn 4c 0.094 0.919 0.835
Sn 4c 0.669 0.926 0.271
B 4c 0.139 0.431 0.644
O 4c 0.149 0.113 0.654
O 4c 0.221 0.537 0.577
O 4c 0.796 0.553 0.135
O 2b 0.000 0.542 0.500
Sn has 3 O at 2.10–2.23 Å; B has 4 O at 1.47–1.49 Å.

The relaxation of Sn4B2O7 on the coarser k-mesh, printed by the script:
step   energy/eV  volume/Å³  force/(eV/Å)  pressure/GPa  cycles
   1  -176.68458    176.467        0.3342         1.578      13
   2  -176.67057    180.017        0.5443         0.685      16
   3  -176.65058    182.202        0.4608        -1.541      13
   4  -176.69322    178.391        0.1313          -0.7      14
   5  -176.69934    178.439        0.0283        -0.117      13
   6  -176.69977    178.224          0.01        -0.009      15

VASP's OSZICAR for Sn4B2O7, on the final 6×4×4 k-mesh:
       N       E                     dE             d eps       ncg     rms          rms(c)
DAV:   1    -0.176680360259E+03   -0.17668E+03   -0.31318E+00 12712   0.348E+01    0.196E+00
DAV:   2    -0.176682949553E+03   -0.25893E-02   -0.39936E-01 13440   0.130E+01    0.943E-01
DAV:   3    -0.176697777654E+03   -0.14828E-01   -0.11554E-01 13440   0.449E+00    0.595E-01
DAV:   4    -0.176699319033E+03   -0.15414E-02   -0.10784E-02 13400   0.205E+00    0.544E-01
DAV:   5    -0.176701462801E+03   -0.21438E-02   -0.95470E-03 11520   0.831E-01    0.149E-01
DAV:   6    -0.176701119974E+03    0.34283E-03   -0.23461E-03 13440   0.120E+00    0.375E-02
DAV:   7    -0.176701033122E+03    0.86853E-04   -0.49058E-04 11448   0.191E-01    0.384E-02
DAV:   8    -0.176700994080E+03    0.39042E-04   -0.46010E-05  9432   0.100E-01    0.214E-02
DAV:   9    -0.176700879933E+03    0.11415E-03   -0.61291E-05  9864   0.100E-01    0.660E-03
DAV:  10    -0.176700848576E+03    0.31357E-04   -0.28704E-06  5400   0.606E-02    0.283E-03
DAV:  11    -0.176700864844E+03   -0.16268E-04   -0.39779E-06  5680   0.472E-02    0.224E-03
DAV:  12    -0.176700861254E+03    0.35897E-05   -0.14907E-06  5376   0.436E-02
   1 F= -.17670086E+03 E0= -.17670086E+03  d E =-.544071E-16

B2PbO4, as DFT relaxed it:
P21/c; a 5.456, b 11.494, c 4.897, α 90.0, β 107.4, γ 90.0
B 4e 0.034 0.416 0.951
B 4e 0.780 0.731 0.297
Pb 4e 0.689 0.398 0.328
O 4e 0.796 0.489 0.877
O 4e 0.625 0.741 0.496
O 4e 0.115 0.113 0.201
O 4e 0.000 0.186 0.606
B has 4 O at 1.44–1.52 Å; Pb has 8 O at 2.47–2.85 Å.

The relaxation of B2PbO4 on the coarser k-mesh, printed by the script:
step   energy/eV  volume/Å³  force/(eV/Å)  pressure/GPa  cycles
   1  -436.84312    290.574        0.2011         1.723       8
   2  -436.87425    293.063        0.0172         0.056      11

VASP's OSZICAR for B2PbO4, on the final 5×5×2 k-mesh:
       N       E                     dE             d eps       ncg     rms          rms(c)
DAV:   1    -0.436871379259E+03   -0.43687E+03   -0.48005E+00  8360   0.183E+01    0.164E+00
DAV:   2    -0.436864377135E+03    0.70021E-02   -0.42086E-01 11088   0.509E+00    0.955E-01
DAV:   3    -0.436863536101E+03    0.84103E-03   -0.94061E-02 10800   0.185E+00    0.504E-01
DAV:   4    -0.436861528388E+03    0.20077E-02   -0.68409E-03 11592   0.592E-01    0.305E-01
DAV:   5    -0.436861482462E+03    0.45925E-04   -0.53452E-03 11848   0.481E-01    0.663E-02
DAV:   6    -0.436861415387E+03    0.67075E-04   -0.26187E-04 11760   0.154E-01    0.212E-02
DAV:   7    -0.436861425109E+03   -0.97220E-05   -0.25506E-05  6712   0.400E-02    0.667E-03
DAV:   8    -0.436861427803E+03   -0.26936E-05   -0.99751E-06  4992   0.291E-02
   1 F= -.43686143E+03 E0= -.43686143E+03  d E =-.221145-112

Sn3B2O6, as DFT relaxed it:
P-3c1; a 8.785, b 8.785, c 5.611, α 90.0, β 90.0, γ 120.0
Sn 6f 0.000 0.364 0.250
B 4d 0.667 0.333 0.078
O 12g 0.458 0.615 0.917
Sn has 4 O at 2.15–2.38 Å; B has 3 O at 1.37 Å.

The relaxation of Sn3B2O6 on the coarser k-mesh, printed by the script:
step   energy/eV  volume/Å³  force/(eV/Å)  pressure/GPa  cycles
   1    -286.788    374.222        0.3159         0.733      17
   2  -286.77671    381.756        0.3231         0.207      16
   3  -286.80838    375.068        0.0158        -0.001      12

VASP's OSZICAR for Sn3B2O6, on the final 4×3×3 k-mesh:
       N       E                     dE             d eps       ncg     rms          rms(c)
DAV:   1    -0.286869253809E+03   -0.28687E+03   -0.48025E+00  5640   0.420E+01    0.291E+00
DAV:   2    -0.286778606929E+03    0.90647E-01   -0.78027E-01  6216   0.188E+01    0.111E+00
DAV:   3    -0.286804142940E+03   -0.25536E-01   -0.29872E-01  6272   0.707E+00    0.778E-01
DAV:   4    -0.286807030920E+03   -0.28880E-02   -0.32873E-02  6104   0.257E+00    0.764E-01
DAV:   5    -0.286813727664E+03   -0.66967E-02   -0.13416E-02  5544   0.243E+00    0.416E-01
DAV:   6    -0.286810377346E+03    0.33503E-02   -0.13559E-02  6064   0.299E+00    0.227E-01
DAV:   7    -0.286810517364E+03   -0.14002E-03   -0.22463E-03  5816   0.360E-01    0.220E-01
DAV:   8    -0.286810510092E+03    0.72722E-05   -0.77363E-05  4336   0.137E-01    0.202E-01
DAV:   9    -0.286810180017E+03    0.33008E-03   -0.15600E-03  5248   0.513E-01    0.971E-02
DAV:  10    -0.286809967599E+03    0.21242E-03   -0.20727E-04  4136   0.245E-01    0.124E-01
DAV:  11    -0.286809938762E+03    0.28837E-04   -0.37614E-04  4624   0.275E-01    0.150E-02
DAV:  12    -0.286810058918E+03   -0.12016E-03   -0.23280E-04  5232   0.213E-01    0.102E-01
DAV:  13    -0.286809947661E+03    0.11126E-03   -0.67200E-05  4248   0.158E-01    0.470E-02
DAV:  14    -0.286809925749E+03    0.21912E-04   -0.59921E-05  3088   0.711E-02    0.310E-02
DAV:  15    -0.286809922059E+03    0.36909E-05   -0.61694E-06  2120   0.576E-02
   1 F= -.28680992E+03 E0= -.28680992E+03  d E =-.840874E-16

B2Pb2O5, as DFT relaxed it:
P1; a 6.952, b 7.175, c 7.793, α 76.0, β 76.3, γ 74.4
B 0.217 0.095 0.493
B 0.209 0.102 0.168
B 0.891 0.285 0.017
B 0.731 0.580 0.807
B 0.877 0.249 0.709
B 0.175 0.794 0.407
Pb 0.682 0.936 0.014
Pb 0.248 0.886 0.868
Pb 0.439 0.431 0.182
Pb 0.883 0.503 0.336
Pb 0.705 0.025 0.493
Pb 0.351 0.404 0.682
O 0.349 0.109 0.608
O 0.730 0.127 0.743
O 0.719 0.198 0.110
O 0.613 0.765 0.781
O 0.809 0.504 0.964
O 0.994 0.206 0.852
O 0.200 0.886 0.536
O 0.356 0.085 0.001
O 0.012 0.225 0.531
O 0.305 0.146 0.302
O 0.151 0.907 0.240
O 0.172 0.600 0.448
O 0.033 0.264 0.137
O 0.590 0.374 0.418
O 0.767 0.462 0.682
B has 3 or 4 O at 1.36–1.51 Å; Pb has 3 to 5 O at 2.23–2.69 Å.

The relaxation of B2Pb2O5 on the coarser k-mesh, printed by the script:
step   energy/eV  volume/Å³  force/(eV/Å)  pressure/GPa  cycles
   1  -519.84813    369.257        0.1883        -1.318       9
   2  -519.90703    361.909        0.1902        -0.529      11
   3  -519.92494    354.343        0.1192         0.326      12
   4  -519.92897    355.971        0.0436        -0.019      11
   5  -519.93056    356.959        0.0245        -0.067      11

VASP's OSZICAR for B2Pb2O5, on the final 4×4×3 k-mesh:
       N       E                     dE             d eps       ncg     rms          rms(c)
DAV:   1    -0.519930972181E+03   -0.51993E+03   -0.49312E+00  9512   0.176E+01    0.165E+00
DAV:   2    -0.519942084487E+03   -0.11112E-01   -0.63943E-01 11880   0.608E+00    0.953E-01
DAV:   3    -0.519938376258E+03    0.37082E-02   -0.84084E-02 12304   0.184E+00    0.441E-01
DAV:   4    -0.519939092397E+03   -0.71614E-03   -0.61542E-03 12320   0.746E-01    0.222E-01
DAV:   5    -0.519939756438E+03   -0.66404E-03   -0.21191E-03 11520   0.321E-01    0.464E-02
DAV:   6    -0.519939779847E+03   -0.23409E-04   -0.31155E-04 12400   0.157E-01    0.240E-02
DAV:   7    -0.519939785585E+03   -0.57385E-05   -0.32785E-05  7424   0.560E-02
   1 F= -.51993979E+03 E0= -.51993979E+03  d E =-.754816E-58

PbO, as DFT relaxed it:
P4/nmm (origin choice 1); a 3.985, b 3.985, c 5.025, α 90.0, β 90.0, γ 90.0
Pb 2c 0.500 0.000 0.236
O 2a 0.500 0.500 0.000
Pb has 4 O at 2.32 Å.

The relaxation of PbO on the coarser k-mesh, printed by the script:
step   energy/eV  volume/Å³  force/(eV/Å)  pressure/GPa  cycles
   1  -127.69711     84.921        0.1228        -0.824       8
   2   -127.7068     83.228        0.1306        -0.402      10
   3  -127.71627     79.609        0.0481         0.247      10
   4  -127.71657     79.813        0.0018         0.007      11

VASP's OSZICAR for PbO, on the final 6×6×5 k-mesh:
       N       E                     dE             d eps       ncg     rms          rms(c)
DAV:   1    -0.127782765930E+03   -0.12778E+03   -0.16720E+00  4128   0.115E+01    0.154E+00
DAV:   2    -0.127721828165E+03    0.60938E-01   -0.56727E-01  5248   0.476E+00    0.696E-01
DAV:   3    -0.127719608895E+03    0.22193E-02   -0.31322E-02  4032   0.145E+00    0.335E-01
DAV:   4    -0.127719691558E+03   -0.82663E-04   -0.67646E-03  4784   0.773E-01    0.940E-02
DAV:   5    -0.127719535563E+03    0.15599E-03   -0.10456E-03  4816   0.357E-01    0.335E-02
DAV:   6    -0.127719552171E+03   -0.16608E-04   -0.11076E-04  4112   0.795E-02    0.119E-02
DAV:   7    -0.127719550928E+03    0.12430E-05   -0.59169E-06  4224   0.252E-02    0.138E-03
DAV:   8    -0.127719551572E+03   -0.64405E-06   -0.41376E-07  2656   0.421E-03
   1 F= -.12771955E+03 E0= -.12771955E+03  d E =-.124709E-24

The lowest states of the two searches for Sn2B2PbO6, in the potential:
group  atoms  Å³/atom  meV/atom
P-3       11    16.19       0.0
P-3       11    16.19       0.0
P63       22    16.11       0.9
P63       22    16.11       0.9
P1        22    16.10       0.9
P-1       22    16.05       0.9
P3        22    16.19       1.0
R-3c      22    15.88       1.5
R-3       11    15.88       1.7
R-3       11    15.89       1.7
P321      11    16.18       2.0
P1        22    16.12       2.1

The lowest of them:
P-3; a 4.999, b 4.999, c 8.229, α 90.0, β 90.0, γ 120.0
Sn 2d 0.667 0.333 0.340
B 2d 0.667 0.333 0.801
Pb 1a 0.000 0.000 0.000
O 6g 0.414 0.040 0.805
Sn has 3 O at 2.08 Å; B has 3 O at 1.38 Å; Pb has 6 O at 2.55 Å.

The lowest states of the two searches for Sn3B2O6, in the potential:
group  atoms  Å³/atom  meV/atom
P-3c1     22    17.01       0.0
P-1       22    15.52       2.9
P-1       22    15.52       2.9
P-1       22    15.31       9.0
P-1       22    14.85      13.1
P-1       22    14.87      13.1
P-1       22    14.92      19.2
P1        22    17.12      19.2
P-1       22    16.03      19.9
P21       22    14.77      22.2
P1        22    14.90      23.7
P-1       22    16.50      24.1

The lowest of them:
C2/c; a 15.169, b 8.769, c 5.626, α 90.0, β 90.1, γ 90.0
Sn 4e 0.000 0.366 0.750
Sn 8f 0.817 0.817 0.750
B 8f 0.833 0.500 0.580
O 8f 0.229 0.387 0.415
O 8f 0.192 0.650 0.415
O 8f 0.079 0.463 0.416
Sn has 4 O at 2.13–2.39 Å; B has 3 O at 1.37 Å.

The lowest states of the two searches for B2Pb3O6, in the potential:
group  atoms  Å³/atom  meV/atom
P-3c1     22    17.72       0.0
P-1       22    15.74      17.6
C2/m      11    14.77      22.3
C2/m      11    14.77      22.3
P-1       22    14.20      23.2
P-1       22    14.60      25.6
P-1       22    15.04      26.0
P-1       22    15.04      26.1
P-1       22    15.92      26.1
P1        11    15.26      29.3
C2        22    14.76      30.3
P1        11    15.21      30.7

The lowest of them:
P-3c1; a 8.775, b 8.775, c 5.846, α 90.0, β 90.0, γ 120.0
B 4d 0.667 0.333 0.412
Pb 6f 0.364 0.364 0.750
O 12g 0.633 0.162 0.406
B has 3 O at 1.38 Å; Pb has 4 O at 2.25–2.47 Å.

The lowest states of the two searches for B2Pb2O5, in the potential:
group  atoms  Å³/atom  meV/atom
P1        27    13.12       0.0
P1        27    13.12       0.0
P-1       18    14.14      24.4
P-1       18    14.14      24.4
P1        27    13.11      25.3
P1        27    13.26      27.5
C2/c      18    14.10      27.7
C2/c      18    14.09      27.7
P1        27    13.45      33.1
P1        27    13.41      34.2
P1        27    13.40      34.2
P1        27    13.42      35.3

The lowest of them:
P1; a 6.916, b 7.158, c 7.782, α 76.2, β 76.6, γ 74.2
B 0.216 0.095 0.494
B 0.210 0.101 0.169
B 0.892 0.287 0.015
B 0.730 0.580 0.807
B 0.877 0.249 0.708
B 0.174 0.795 0.407
Pb 0.686 0.939 0.013
Pb 0.251 0.889 0.869
Pb 0.439 0.426 0.181
Pb 0.880 0.498 0.336
Pb 0.701 0.021 0.500
Pb 0.350 0.408 0.675
O 0.350 0.109 0.610
O 0.732 0.125 0.742
O 0.718 0.200 0.106
O 0.613 0.767 0.780
O 0.809 0.505 0.964
O 0.995 0.206 0.852
O 0.199 0.887 0.536
O 0.358 0.082 0.003
O 0.012 0.228 0.531
O 0.305 0.146 0.304
O 0.152 0.907 0.239
O 0.171 0.601 0.448
O 0.033 0.264 0.137
O 0.588 0.371 0.418
O 0.764 0.461 0.682
B has 3 or 4 O at 1.36–1.50 Å; Pb has 3 to 5 O at 2.22–2.70 Å.

The lowest states of the two searches for B2PbO4, in the potential:
group  atoms  Å³/atom  meV/atom
P21/c     28    10.38       0.0
P21/c     28    10.38       0.0
P21       14    10.01       2.6
Pna21     28    10.16       5.2
Pna21     28    10.16       5.2
Pbcm      28    10.88       9.9
Pbcm      28    10.88       9.9
Cmm2      28    10.89      13.5
P-1       28    10.62      14.1
P-1       28    10.62      14.1
Pmmn      28    10.92      16.5
Pmmn      28    10.91      16.5

The lowest of them:
P21/c; a 5.422, b 11.480, c 4.881, α 90.0, β 107.0, γ 90.0
B 4e 0.033 0.416 0.950
B 4e 0.781 0.731 0.298
Pb 4e 0.690 0.398 0.327
O 4e 0.795 0.489 0.881
O 4e 0.625 0.742 0.498
O 4e 0.111 0.113 0.198
O 4e 0.999 0.186 0.606
B has 4 O at 1.44–1.51 Å; Pb has 8 O at 2.44–2.84 Å.

The lowest states of the two searches for B2Pb4O7, in the potential:
group  atoms  Å³/atom  meV/atom
C2        13    14.48       0.0
C2        13    14.48       0.0
C2/c      26    14.46      12.1
C2/c      26    14.46      12.1
P1        26    15.00      15.4
P1        26    14.41      16.4
P1        26    14.81      17.9
P1        26    14.51      18.1
P1        26    14.51      18.1
P1        26    14.52      19.8
Cm        13    15.48      23.5
Cm        13    15.48      23.5

The lowest of them:
C2; a 12.585, b 4.719, c 7.963, α 90.0, β 127.3, γ 90.0
B 4c 0.362 0.414 0.865
Pb 4c 0.173 0.906 0.584
Pb 4c 0.917 0.393 0.148
O 4c 0.360 0.102 0.856
O 4c 0.705 0.530 0.049
O 2a 0.000 0.030 0.000
O 4c 0.286 0.516 0.642
B has 4 O at 1.47–1.49 Å; Pb has 3 or 4 O at 2.20–2.63 Å.

The lowest states of the two searches for Sn4B2O7, in the potential:
group  atoms  Å³/atom  meV/atom
C2        13    13.57       0.0
C2        13    13.57       0.0
C2/c      26    13.69      11.8
C2/c      26    13.69      11.8
P1        26    13.66      17.0
P1        26    14.20      18.4
P1        26    15.88      19.9
P1        26    13.78      20.6
P1        26    14.11      20.7
Cc        26    13.64      24.5
P-1       26    15.78      26.0
P1        13    13.85      30.2

The lowest of them:
C2; a 12.545, b 4.611, c 7.771, α 90.0, β 128.3, γ 90.0
Sn 4c 0.095 0.919 0.836
Sn 4c 0.670 0.926 0.271
B 4c 0.139 0.431 0.643
O 4c 0.149 0.112 0.654
O 4c 0.220 0.538 0.576
O 4c 0.796 0.554 0.135
O 2b 0.000 0.542 0.500
Sn has 3 O at 2.09–2.21 Å; B has 4 O at 1.46–1.49 Å.

The lowest states of the two searches for Sn2B4PbO9, in the potential:
group  atoms  Å³/atom  meV/atom
P1        16    13.21       0.0
P1        32    13.52       1.9
P1        32    13.16       2.1
P1        32    13.47       2.2
P1        16    13.51       2.3
P1        32    13.51       2.7
P1        16    12.42       6.1
Pc        32    12.92       6.9
P1        32    13.22       8.5
Cc        32    12.94       8.9
P1        16    12.96      10.0
P1        32    12.34      11.8

The lowest of them:
P1; a 6.151, b 6.690, c 6.778, α 119.2, β 115.4, γ 90.5
Sn 0.347 0.085 0.666
Sn 0.683 0.835 0.273
B 0.081 0.581 0.280
B 0.373 0.526 0.625
B 0.032 0.182 0.940
B 0.923 0.257 0.285
Pb 0.953 0.672 0.846
O 0.042 0.801 0.284
O 0.743 0.147 0.301
O 0.190 0.328 0.525
O 0.596 0.597 0.843
O 0.889 0.472 0.291
O 0.956 0.093 0.052
O 0.089 0.420 0.040
O 0.329 0.652 0.509
O 0.050 0.026 0.727
Sn has 3 O at 2.02–2.33 Å; B has 3 or 4 O at 1.36–1.58 Å; Pb has 4 O at 2.24–2.55 Å.
